# A shear to the peak of the stress for F1-1: K6Rb6Tl6Hg7Au7F32

Its self-consistent runs, the preliminary ones and those for corrections included. Energies and band edges depend on the program, functional, cutoff and k-points
| Program | Functional | Cutoff (eV) | Cell | Å³/atom | k-points | Energy (eV) | Pressure (GPa) | Largest force (eV/Å) |
| --- | --- | --- | --- | --- | --- | --- | --- | --- |
| Our DFT code | r2scan+rvv10 | 500 | Rb6K6Tl6Hg7Au7F32 | 18.851 | 19 | −312470.29661 | −0.001 | 0.0106 |
| Our DFT code | r2scan+rvv10 | 500 | Rb6K6Tl6Hg7Au7F32 | 18.851 | 50 | −312470.28417 | 0.003 | 0.0233 |
| Our DFT code | r2scan+rvv10 | 500 | Rb6K6Tl6Hg7Au7F32 | 18.851 | 38 | −312470.28228 | 0.004 | 0.0007 |
| Our DFT code | r2scan+rvv10 | 500 | Rb6K6Tl6Hg7Au7F32 | 19.040 | 38 | −312470.26381 | −0.325 | 0.0017 |
| Our DFT code | r2scan+rvv10 | 500 | Rb6K6Tl6Hg7Au7F32 | 19.040 | 38 | −312470.26089 | −0.328 | 0.0017 |
| Our DFT code | r2scan+rvv10 | 500 | Rb6K6Tl6Hg7Au7F32 | 19.040 | 38 | −312470.26642 | −0.300 | 0.0016 |
| Our DFT code | r2scan+rvv10 | 500 | Rb6K6Tl6Hg7Au7F32 | 18.851 | 38 | −312470.27853 | 0.020 | 0.0018 |
| Our DFT code | r2scan+rvv10 | 500 | Rb6K6Tl6Hg7Au7F32 | 18.851 | 38 | −312470.27908 | 0.022 | 0.0012 |
| Our DFT code | r2scan+rvv10 | 500 | Rb6K6Tl6Hg7Au7F32 | 18.856 | 38 | −312470.28241 | −0.001 | 0.0017 |
| Our DFT code | r2scan+rvv10 | 500 | Rb6K6Tl6Hg7Au7F32 | 18.870 | 38 | −312470.19808 | 0.002 | 0.0013 |
| Our DFT code | r2scan+rvv10 | 500 | Rb6K6Tl6Hg7Au7F32 | 18.875 | 38 | −312470.19831 | 0.001 | 0.0016 |
| Our DFT code | r2scan+rvv10 | 500 | Rb6K6Tl6Hg7Au7F32 | 18.899 | 38 | −312469.93140 | 0.086 | 0.0009 |
| Our DFT code | r2scan+rvv10 | 500 | Rb6K6Tl6Hg7Au7F32 | 18.955 | 38 | −312469.93348 | 0.008 | 0.0017 |
| Our DFT code | r2scan+rvv10 | 500 | Rb6K6Tl6Hg7Au7F32 | 18.960 | 38 | −312469.93350 | −0.000 | 0.0007 |
| Our DFT code | r2scan+rvv10 | 500 | Rb6K6Tl6Hg7Au7F32 | 19.045 | 38 | −312469.52945 | 0.152 | 0.0017 |
| Our DFT code | r2scan+rvv10 | 500 | Rb6K6Tl6Hg7Au7F32 | 19.148 | 38 | −312469.53941 | 0.038 | 0.0019 |
| Our DFT code | r2scan+rvv10 | 500 | Rb6K6Tl6Hg7Au7F32 | 19.179 | 38 | −312469.54070 | 0.001 | 0.0018 |
| Our DFT code | r2scan+rvv10 | 500 | Rb6K6Tl6Hg7Au7F32 | 19.399 | 38 | −312469.07463 | 0.004 | 0.0023 |
| Our DFT code | r2scan+rvv10 | 500 | Rb6K6Tl6Hg7Au7F32 | 19.388 | 38 | −312469.07516 | 0.015 | 0.0009 |
| Our DFT code | r2scan+rvv10 | 500 | Rb6K6Tl6Hg7Au7F32 | 19.397 | 38 | −312469.07590 | 0.002 | 0.0005 |
| Our DFT code | r2scan+rvv10 | 500 | Rb6K6Tl6Hg7Au7F32 | 19.616 | 38 | −312469.40388 | −0.123 | 0.0005 |
| Our DFT code | r2scan+rvv10 | 500 | Rb6K6Tl6Hg7Au7F32 | 19.504 | 38 | −312469.47856 | 0.059 | 0.0010 |
| Our DFT code | r2scan+rvv10 | 500 | Rb6K6Tl6Hg7Au7F32 | 19.527 | 38 | −312469.49831 | 0.018 | 0.0009 |
| Our DFT code | r2scan+rvv10 | 500 | Rb6K6Tl6Hg7Au7F32 | 19.542 | 38 | −312469.49776 | −0.002 | 0.0009 |
